# A search for the full decomposition for F2-1: SrMnAg2I8

Its self-consistent runs, the preliminary ones and those for corrections included. Energies and band edges depend on the cutoff and k-points, and different programs and functionals share no zero
| Program | Functional | Cutoff (eV) | Cell | Å³/atom | k-points | Energy (eV) | Pressure (GPa) | Largest force (eV/Å) |
| --- | --- | --- | --- | --- | --- | --- | --- | --- |
| VASP | r2scan+rvv10 (spin) | 500 | Ag4I4 | 34.133 | 8 | −174.39023 |  | 0.0677 |
| VASP | r2scan+rvv10 | 600 | Ag4I4 | 32.154 | 4 | −174.52111 | 0.019 | 0.0137 |
| VASP | r2scan+rvv10 | 600 | Ag4I4 | 32.154 | 16 | −174.55672 | −0.106 | 0.0187 |
| VASP | r2scan+rvv10 (spin) | 500 | Mn1I2 | 36.923 | 12 | −67.12734 |  | 0.0437 |
| VASP | r2scan+rvv10 (spin) | 600 | Mn1I2 | 33.829 | 7 | −67.17642 | −0.027 | 0.0048 |
| VASP | r2scan+rvv10 (spin) | 600 | Mn1I2 | 33.783 | 7 | −67.17637 | −0.005 | 0.0010 |
| VASP | r2scan+rvv10 (spin) | 500 | Mn2I4 | 33.783 | 13 | −134.33515 |  | 0.0160 |
| VASP | r2scan+rvv10 (spin) | 500 | Mn1I2 | 33.783 | 14 | −67.16608 |  | 0.0039 |
| VASP | r2scan+rvv10 (spin) | 500 | Mn1I2 | 33.783 | 12 | −67.16227 |  | 0.0032 |
| VASP | r2scan+rvv10 (spin) | 500 | Mn2I4 | 33.783 | 7 | −134.33690 |  | 0.0056 |
| VASP | r2scan+rvv10 (spin) | 500 | Mn2I4 | 33.783 | 16 | −134.33542 |  | 0.0162 |
| VASP | r2scan+rvv10 (spin) | 600 | Mn1I2 | 33.783 | 31 | −67.17980 | −0.011 | 0.0030 |
| VASP | r2scan+rvv10 (spin) | 500 | Sr4I8 | 43.413 | 6 | −296.23889 |  | 0.0494 |
| VASP | r2scan+rvv10 | 600 | Sr4I8 | 42.576 | 5 | −296.23438 | −0.005 | 0.0043 |
| VASP | r2scan+rvv10 | 600 | Sr4I8 | 42.576 | 15 | −296.26948 | −0.051 | 0.0083 |
| VASP | r2scan+rvv10 (spin) | 500 | I8Sr2 | 44.530 | 7 | −245.36999 |  | 0.0722 |
| VASP | r2scan+rvv10 | 600 | I8Sr2 | 42.942 | 7 | −245.41367 | −0.003 | 0.0056 |
| VASP | r2scan+rvv10 | 600 | I8Sr2 | 42.942 | 31 | −245.41454 | −0.010 | 0.0055 |
| VASP | r2scan+rvv10 (spin) | 500 | Ag2I4Mn1 | 38.542 | 5 | −154.11462 |  | 0.0352 |
| VASP | r2scan+rvv10 (spin) | 600 | Ag2I4Mn1 | 36.320 | 5 | −154.21439 | 0.007 | 0.0120 |
| VASP | r2scan+rvv10 (spin) | 500 | Ag4I8Mn2 | 36.320 | 5 | −308.32549 |  | 0.0127 |
| VASP | r2scan+rvv10 (spin) | 500 | Ag2I4Mn1 | 36.320 | 5 | −154.16179 |  | 0.0114 |
| VASP | r2scan+rvv10 (spin) | 500 | Ag4I8Mn2 | 36.320 | 4 | −308.32857 |  | 0.0120 |
| VASP | r2scan+rvv10 (spin) | 600 | Ag2I4Mn1 | 36.320 | 12 | −154.25640 | −0.088 | 0.0149 |
| VASP | r2scan+rvv10 (spin) | 500 | Sr2Ag4 | 25.532 | 11 | −115.61277 |  | 0.0606 |
| VASP | r2scan+rvv10 | 600 | Sr2Ag4 | 25.162 | 13 | −115.71070 | −0.011 | 0.0025 |
| VASP | r2scan+rvv10 (spin) | 500 | Sr2Ag4 | 25.162 | 37 | −115.66863 |  | 0.0543 |
| VASP | r2scan+rvv10 | 500 | Sr2Ag4 | 25.162 | 37 | −115.66863 |  | 0.0550 |
| VASP | r2scan+rvv10 | 600 | Sr2Ag4 | 25.162 | 59 | −115.73728 | −0.088 | 0.0727 |
